# A search for surface states for S1: NaCr3Cl8O

Its self-consistent runs, the preliminary ones and those for corrections included. Energies and band edges depend on the cutoff and k-points, and different programs and functionals share no zero. A gap that is reported also takes in k-points off these meshes
| Program | Functional | Cutoff (eV) | Cell | Å³/atom | k-points | Energy (eV) | Band edges on its mesh (eV) | Pressure (GPa) | Largest force (eV/Å) |
| --- | --- | --- | --- | --- | --- | --- | --- | --- | --- |
| Our DFT code | r2scan+rvv10 (spin) | 500 | Na2Cr6O2Cl16 | 20.664 | 13 | −41768.52493 | 4.3671 6.1141 | −0.105 | 0.2506 |
| Our DFT code | r2scan+rvv10 (spin) | 500 | Na2Cr6O2Cl16 | 20.664 | 38 | −41768.52495 | 4.3702 6.1052 | −0.105 | 0.2505 |
| Our DFT code | r2scan+rvv10 (spin) | 500 | Na2Cr6O2Cl16 | 20.664 | 38 | −41768.52495 | 4.3702 6.1052 |  |  |
| Our DFT code | r2scan+rvv10 (spin) | 500 | Cl32Cr12Na4O4 | 30.093 | 10 | −83532.03530 | 0.9751 1.6201 | −0.683 | 2.3405 |
| Our DFT code | r2scan+rvv10 (spin) | 500 | Na2Cr6O2Cl16 | 20.664 | 20 | −41768.52492 | 4.3702 6.0936 | −0.105 | 0.2505 |
| Our DFT code | r2scan+rvv10 (spin) | 500 | Cl16Cr6Na2O2 | 39.523 | 5 | −41764.96191 | −0.4329 0.4591 | −0.167 | 0.2765 |
| Our DFT code | r2scan+rvv10 (spin) | 500 | Cl16Cr6Na2O2 | 39.523 | 13 | −41764.96222 | −0.4328 0.4566 | −0.167 | 0.2766 |
| Our DFT code | r2scan+rvv10 (spin) | 500 | Na2Cr6O2Cl16 | 20.664 | 38 | −41768.52495 | 4.3695 6.1013 | −0.105 | 0.2505 |
| Our DFT code | r2scan+rvv10 (spin) | 500 | Cl16Cr6Na2O2 | 40.732 | 5 | −41766.09198 | −1.4349 −0.0428 | 0.007 | 0.0147 |
| Our DFT code | r2scan+rvv10 (spin) | 500 | Cl16Cr6Na2O2 | 40.732 | 10 | −41766.09241 | −1.4350 −0.0440 | 0.007 | 0.0149 |
| Our DFT code | r2scan+rvv10 (spin) | 500 | Cl32Cr12Na4O4 | 30.698 | 5 | −83534.61118 | 0.5204 1.9114 | −0.035 | 0.2521 |
| Our DFT code | r2scan+rvv10 (spin) | 500 | Cl32Cr12Na4O4 | 30.698 | 10 | −83534.61200 | 0.5204 1.9101 | −0.035 | 0.2521 |
| Our DFT code | r2scan+rvv10 (spin) | 500 | Na2Cr6O2Cl16 | 20.664 | 10 | −41768.52490 | 4.3671 6.0936 | −0.105 | 0.2505 |
